# A search for the easiest hydrolysis for S143: Cs7K6Rb7Tl7N9

Its self-consistent runs, the preliminary ones and those for corrections included. Energies and band edges depend on the cutoff and k-points, and different programs and functionals share no zero
| Program | Functional | Cutoff (eV) | Cell | Å³/atom | k-points | Energy (eV) | Pressure (GPa) | Largest force (eV/Å) |
| --- | --- | --- | --- | --- | --- | --- | --- | --- |
| VASP | r2scan+rvv10 (spin) | 500 | Cs1N2 | 24.504 | 17 | −45.07152 |  | 0.1983 |
| VASP | r2scan+rvv10 (spin) | 600 | Cs1N2 | 24.120 | 30 | −45.09608 | −0.010 | 0.0131 |
| VASP | r2scan+rvv10 (spin) | 600 | Cs1N2 | 24.117 | 30 | −45.09607 | −0.009 | 0.0129 |
| VASP | r2scan+rvv10 | 600 | Cs1N2 | 24.120 | 250 | −45.09243 | −0.037 | 0.0123 |
| VASP | r2scan+rvv10 (spin) | 500 | Cs12Tl12 | 48.691 | 5 | −951.09213 |  | 0.2250 |
| VASP | r2scan+rvv10 | 600 | Cs12Tl12 | 46.493 | 5 | −951.25205 | 0.006 | 0.0216 |
| VASP | r2scan+rvv10 | 600 | Cs12Tl12 | 46.493 | 8 | −951.22345 | −0.009 | 0.0246 |
| VASP | r2scan+rvv10 (spin) | 500 | K12Tl12 | 39.830 | 5 | −733.11582 |  | 0.0984 |
| VASP | r2scan+rvv10 | 600 | K12Tl12 | 38.493 | 5 | −733.22272 | 0.036 | 0.0086 |
| VASP | r2scan+rvv10 | 600 | K12Tl12 | 38.493 | 10 | −733.19667 | 0.027 | 0.0251 |
| VASP | r2scan+rvv10 (spin) | 500 | Rb12Tl12 | 44.359 | 5 | −825.49081 |  | 0.1629 |
| VASP | r2scan+rvv10 | 600 | Rb12Tl12 | 42.585 | 5 | −825.61455 | 0.021 | 0.0068 |
| VASP | r2scan+rvv10 | 600 | Rb12Tl12 | 42.585 | 8 | −825.56567 | 0.011 | 0.0192 |
| VASP | r2scan+rvv10 (spin) | 500 | Cs2K2N8 | 22.506 | 5 | −143.77656 |  | 0.4040 |
| VASP | r2scan+rvv10 (spin) | 600 | Cs2K2N8 | 21.880 | 8 | −143.85185 | −0.027 | 0.0079 |
| VASP | r2scan+rvv10 | 500 | Cs2K2N8 | 21.880 | 18 | −143.64476 |  | 0.2357 |
| VASP | r2scan+rvv10 (spin) | 500 | Cs2K2N8 | 21.880 | 18 | −143.81057 |  | 0.1076 |
| VASP | r2scan+rvv10 (spin) | 600 | Cs2K2N8 | 21.880 | 27 | −143.84713 | 0.009 | 0.0414 |
| VASP | r2scan+rvv10 | 600 | O1H2 | 650.000 | 1 | −15.06425 | −0.002 | 0.0013 |
| VASP | r2scan+rvv10 | 600 | O1H2 | 650.000 | 1 | −15.06426 | −0.002 | 0.0012 |
| VASP | r2scan+rvv10 | 600 | N1H3 | 487.500 | 1 | −20.19734 | −0.005 | 0.0042 |
| VASP | r2scan+rvv10 (spin) | 500 | Cs8Tl8H1 | 44.791 | 4 | −637.69119 |  | 0.1800 |
| VASP | r2scan+rvv10 | 600 | Cs8Tl8H1 | 42.930 | 4 | −637.90794 | 0.018 | 0.0073 |
| VASP | r2scan+rvv10 | 600 | Cs8Tl8H1 | 42.930 | 15 | −637.89844 | 0.013 | 0.0231 |
| VASP | r2scan+rvv10 (spin) | 500 | Cs8Tl8O1 | 44.119 | 4 | −643.19663 |  | 0.1844 |
| VASP | r2scan+rvv10 | 600 | Cs8Tl8O1 | 42.675 | 4 | −643.25222 | −0.007 | 0.0191 |
| VASP | r2scan+rvv10 | 600 | Cs8Tl8O1 | 42.675 | 8 | −643.34417 | −0.037 | 0.0296 |
| VASP | r2scan+rvv10 (spin) | 500 | K2H4N2 | 13.489 | 18 | −51.45638 |  | 0.2499 |
| VASP | r2scan+rvv10 | 600 | K2H4N2 | 12.664 | 14 | −51.51222 | −0.022 | 0.0037 |
| VASP | r2scan+rvv10 | 600 | K2H4N2 | 12.664 | 60 | −51.51287 | −0.101 | 0.0028 |
| VASP | r2scan+rvv10 (spin) | 500 | K4H4O4 | 13.625 | 14 | −87.06280 |  | 0.1967 |
| VASP | r2scan+rvv10 | 600 | K4H4O4 | 13.232 | 10 | −87.10691 | −0.038 | 0.0174 |
| VASP | r2scan+rvv10 | 600 | K4H4O4 | 13.232 | 39 | −87.10713 | −0.139 | 0.0164 |
| VASP | r2scan+rvv10 (spin) | 500 | K1Rb1N4 | 20.228 | 18 | −61.42690 |  | 0.1767 |
| VASP | r2scan+rvv10 | 600 | K1Rb1N4 | 18.591 | 21 | −61.47591 | −0.015 | 0.0168 |
| VASP | r2scan+rvv10 | 600 | K1Rb1N4 | 18.817 | 24 | −61.47746 | 0.015 | 0.0169 |
| VASP | r2scan+rvv10 | 600 | K1Rb1N4 | 18.817 | 101 | −61.47025 | −0.013 | 0.0310 |
